# Self-consistent phonons for K2LuBr5: KLuBr4

Its self-consistent runs, the preliminary ones and those for corrections included. Energies and band edges depend on the cutoff and k-points, and different programs and functionals share no zero. A gap that is reported also takes in k-points off these meshes
| Program | Functional | Cutoff (eV) | Cell | Å³/atom | k-points | Energy (eV) | Band edges on its mesh (eV) | Pressure (GPa) | Largest force (eV/Å) |
| --- | --- | --- | --- | --- | --- | --- | --- | --- | --- |
| Our DFT code | r2scan+rvv10 | 500 | K8Lu4Br20 | 29.857 | 6 | −127192.74722 | 3.3641 8.1311 | −0.155 | 0.0364 |
| Our DFT code | r2scan+rvv10 | 500 | K8Lu4Br20 | 29.750 | 6 | −127192.74989 | 3.4012 8.1783 | 0.005 | 0.0053 |
| Our DFT code | r2scan+rvv10 | 500 | K8Lu4Br20 | 29.750 | 16 | −127192.75014 | 3.4156 8.1783 | 0.005 | 0.0054 |
| Our DFT code | r2scan+rvv10 | 500 | K8Lu4Br20 | 29.750 | 2 | −127192.75285 | 3.3814 8.2683 | 0.004 | 0.0062 |
| Our DFT code | r2scan+rvv10 | 500 | K8Lu4Br20 | 30.494 | 2 | −127191.24128 | 3.4090 7.8542 | −0.140 | 1.0858 |
| Our DFT code | r2scan+rvv10 | 500 | K8Lu4Br20 | 30.494 | 2 | −127191.48746 | 3.3440 7.9315 | −0.045 | 1.0283 |
| Our DFT code | r2scan+rvv10 | 500 | K8Lu4Br20 | 30.494 | 2 | −127191.59819 | 3.3573 7.9859 | −0.127 | 2.0194 |
| Our DFT code | r2scan+rvv10 | 500 | K8Lu4Br20 | 30.494 | 2 | −127191.38625 | 3.2846 8.0229 | 0.279 | 1.2830 |
| Our DFT code | r2scan+rvv10 | 500 | K8Lu4Br20 | 30.494 | 2 | −127191.60525 | 3.3651 7.8285 | −0.440 | 0.9545 |
| Our DFT code | r2scan+rvv10 | 500 | K8Lu4Br20 | 30.494 | 2 | −127191.60579 | 3.4295 7.8615 | −0.273 | 1.5614 |
| Our DFT code | r2scan+rvv10 | 500 | K8Lu4Br20 | 30.494 | 2 | −127191.38236 | 3.3920 7.8517 | 0.010 | 1.1970 |
| Our DFT code | r2scan+rvv10 | 500 | K8Lu4Br20 | 30.494 | 2 | −127191.35171 | 3.2439 7.8793 | 0.278 | 1.3658 |
| Our DFT code | r2scan+rvv10 | 500 | K8Lu4Br20 | 30.494 | 2 | −127191.39309 | 3.3841 7.9281 | 0.125 | 1.7962 |
| Our DFT code | r2scan+rvv10 | 500 | K8Lu4Br20 | 30.494 | 2 | −127191.29989 | 3.4306 7.9205 | −0.122 | 1.2555 |
| Our DFT code | r2scan+rvv10 | 500 | K8Lu4Br20 | 30.494 | 2 | −127191.40164 | 3.6780 7.9695 | 0.032 | 1.4753 |
| Our DFT code | r2scan+rvv10 | 500 | K8Lu4Br20 | 30.494 | 2 | −127191.54095 | 3.2718 7.9621 | 0.022 | 1.0607 |
| Our DFT code | r2scan+rvv10 | 500 | K8Lu4Br20 | 30.494 | 2 | −127191.67438 | 3.4174 7.9858 | 0.150 | 0.8146 |
| Our DFT code | r2scan+rvv10 | 500 | K8Lu4Br20 | 30.494 | 2 | −127191.59343 | 3.4201 7.9155 | −0.208 | 1.3945 |
